# Powder patterns and thermal motion: Cs3K4Hg9Au2Cl27, polymorph S52

DFT here is VASP in r²SCAN+rVV10.

The nominal charges in Cs3K4Hg9Au2Cl27 are Cs +1, K +1, Hg +2, Au +1 and Cl -1.

Conventional cell of polymorph S52 at 300 K, from DFT's static cell and the learned potential's expansion by zero-point and thermal motion together
| Space group | a (Å) | b | c | α (°) | β | γ |
| --- | --- | --- | --- | --- | --- | --- |
| P1 | 9.157 | 9.405 | 16.038 | 100.6 | 95.7 | 97.0 |

Its highest X-ray peaks from 2θ = 3.1° to 70°, simulated for a wavelength of 1.5406 Å and lines 0.12° wide, each given by the reflection that adds the most at its top, and how far the learned potential's own cell would shift that
| h k l | d (Å) | 2θ (°) | Peak's height (highest = 100) | Shift in 2θ (°) |
| --- | --- | --- | --- | --- |
| 1 0 1 | 7.421 | 11.92 | 100 | 0.11 |
| 0 1 3 | 4.188 | 21.20 | 18 | −0.01 |
| 0 2 −3 | 3.836 | 23.17 | 30 | −0.13 |
| 2 0 2 | 3.711 | 23.96 | 34 | 0.22 |
| 1 1 −5 | 3.054 | 29.22 | 28 | −0.25 |
| −1 3 1 | 2.887 | 30.95 | 26 | −0.11 |

Mean square displacements in S52 at 300 K, in the learned potential (Å²)
| Cl | K | Cs | Au | Hg |
| --- | --- | --- | --- | --- |
| 0.0522 | 0.0606 | 0.0490 | 0.0454 | 0.0451 |

Limits and warnings
Texture, absorption, anomalous scattering and diffuse scattering are left out.
Neutrons are strongly absorbed by natural Hg, and that absorption is left out.
In S52 55% of the rms force at 300 K isn't harmonic, so its values at that temperature and above are rough.
No separate long-range electric term is added to the phonons, so the splitting of longitudinal from transverse optical modes is missing at Γ and rough near it.
